# Charges and bonding: Lu2Cr3I12F3, polymorph S8

The nominal charges in Lu2Cr3I12F3 are Lu +3, Cr +3, I -1 and F -1.

Charges and bonding of Lu2Cr3I12F3 in polymorph S8
Structure: S8 (Cm), 40 atoms
Spins: parallel, the lowest order found in this cell; U − J: Cr 2 eV, as calculated in VASP for this composition, chosen within the range tried to match HSE06's moment
Method: Bader basins of the density in r²SCAN+U with rVV10, by critic2

Bader charges (e) and basin volumes (Å³), as each element's mean (± is the change with lighter settings and to HSE06, and at least 0.01)
Lu: +2.15 ± 0.03, nominal charge +3, volume 14.2
Cr: +1.29 ± 0.04, nominal charge +3, volume 11.4
I: -0.48 ± 0.01, nominal charge -1, volume 47.1, sites from -0.65 to -0.41
F: -0.79 ± 0.01, nominal charge -1, volume 21.9
Nominal charges are assumed with the formula, for every polymorph alike, and need not be this structure's oxidation states

Hirshfeld charges (e), as each element's mean
Lu +0.57, Cr +0.34, I -0.11, F -0.26

Least density on the line between neighbours (e/Å³), as a mean, with their mean distance and the ELF there
Lu–F: 0.50 at 2.15 Å, ELF 0.13
Cr–I: 0.32 at 2.73 Å, ELF 0.30
Lu–I: 0.26 at 2.98 Å, ELF 0.23

Range of the smooth density's electrostatic energy at the nuclei, among each element's sites (eV; not core levels: no exchange, correlation or one-centre terms)
Lu 0.01, Cr 0.05, I 0.42, F 0.38

Moments of 0.1 μB or more, in spheres (radii Cr 1.23 Å; the spin outside is missed, so projected moments can be larger)
Cr +3.15, +3.15, +3.15, +3.15, +3.16, +3.16

Wall time and hardware
r²SCAN+rVV10+U, self-consistent (for the charges), in VASP at 600 eV, 40 atoms of S8 (Cm), 6 k-points, 244 bands: 4257 s on 16 CPU cores (AMD EPYC)
r²SCAN+rVV10+U, ELF of converged orbitals (for the charges), in VASP at 600 eV, 40 atoms of S8 (Cm), 6 k-points, 244 bands: 39 s on 16 CPU cores (AMD EPYC)
r²SCAN+U, self-consistent (for the charges' error bars), in VASP at 500 eV, 40 atoms of S8 (Cm), 1 k-point, 244 bands: 548 s on 16 CPU cores (Intel(R) Xeon(R) Processor)
HSE06, self-consistent from converged r²SCAN+U orbitals (for the charges' error bars), in VASP at 500 eV, 40 atoms of S8 (Cm), 1 k-point, 224 bands: 641 s on 16 CPU cores (Intel(R) Xeon(R) Processor)
Bader basins in critic2, 40 atoms of S8 (Cm), grid 144×200×270: 35.1 s with 16 CPU threads (AMD EPYC)
Hirshfeld charges in critic2, 40 atoms of S8 (Cm), grid 144×200×270: 46.0 s with 16 CPU threads (AMD EPYC)
